# A search for the voltage window for F1-1: Al5Bi2Cl21

Its self-consistent runs, the preliminary ones and those for corrections included. Energies and band edges depend on the cutoff and k-points, and different programs and functionals share no zero
| Program | Functional | Cutoff (eV) | Cell | Å³/atom | k-points | Energy (eV) | Pressure (GPa) | Largest force (eV/Å) |
| --- | --- | --- | --- | --- | --- | --- | --- | --- |
| VASP | r2scan+rvv10 (spin) | 500 | Al2Cl6 | 23.425 | 10 | −62.46462 |  | 0.0332 |
| VASP | r2scan+rvv10 | 600 | Al2Cl6 | 21.958 | 10 | −62.51105 | 0.024 | 0.0033 |
| VASP | r2scan+rvv10 | 600 | Al2Cl6 | 21.958 | 39 | −62.51158 | 0.114 | 0.0037 |
| VASP | r2scan+rvv10 (spin) | 500 | Bi4Cl12 | 27.459 | 6 | −319.45058 |  | 0.0131 |
| VASP | r2scan+rvv10 | 600 | Bi4Cl12 | 25.973 | 5 | −319.55490 | 0.029 | 0.0068 |
| VASP | r2scan+rvv10 | 600 | Bi4Cl12 | 25.973 | 16 | −319.56049 | 0.105 | 0.0097 |
| VASP | r2scan+rvv10 (spin) | 500 | Li4Al4Cl16 | 25.333 | 5 | −181.25940 |  | 0.0980 |
| VASP | r2scan+rvv10 | 600 | Li4Al4Cl16 | 23.226 | 5 | −181.48345 | −0.026 | 0.0161 |
| VASP | r2scan+rvv10 | 600 | Li4Al4Cl16 | 23.226 | 15 | −181.48339 | 0.055 | 0.0354 |
| VASP | r2scan+rvv10 (spin) | 500 | Al4Bi4Cl24 | 31.604 | 4 | −444.09546 |  | 0.0539 |
| VASP | r2scan+rvv10 | 600 | Al4Bi4Cl24 | 28.361 | 3 | −444.40408 | −0.001 | 0.0060 |
| VASP | r2scan+rvv10 | 600 | Al4Bi4Cl24 | 28.366 | 3 | −444.40382 | 0.001 | 0.0012 |
| VASP | r2scan+rvv10 | 600 | Al4Bi4Cl24 | 28.366 | 11 | −444.40121 | 0.065 | 0.0017 |
